# A search for the first reaction for F1-1: Rb2Sr2AsN

Its self-consistent runs, the preliminary ones and those for corrections included. Energies and band edges depend on the cutoff and k-points, and different programs and functionals share no zero
| Program | Functional | Cutoff (eV) | Cell | Å³/atom | k-points | Energy (eV) | Pressure (GPa) | Largest force (eV/Å) |
| --- | --- | --- | --- | --- | --- | --- | --- | --- |
| VASP | r2scan+rvv10 (spin) | 500 | Sr1N2 | 15.262 | 18 | −39.55209 |  | 0.2235 |
| VASP | r2scan+rvv10 (spin) | 600 | Sr1N2 | 14.934 | 27 | −39.58406 | 0.056 | 0.0130 |
| VASP | r2scan+rvv10 | 500 | Sr1N2 | 14.934 | 66 | −39.58064 |  | 0.0143 |
| VASP | r2scan+rvv10 (spin) | 500 | Sr1N2 | 14.934 | 66 | −39.58064 |  | 0.0153 |
| VASP | r2scan+rvv10 (spin) | 500 | Sr1N2 | 14.934 | 66 | −39.58064 |  | 0.0146 |
| VASP | r2scan+rvv10 (spin) | 600 | Sr1N2 | 14.934 | 219 | −39.58200 | −0.120 | 0.0452 |
| VASP | r2scan+rvv10 (spin) | 600 | Sr1N2 | 14.934 | 219 | −39.58205 | −0.131 | 0.0435 |
| VASP | r2scan+rvv10 (spin) | 500 | Sr12As4N4 | 26.382 | 6 | −350.45372 |  | 0.0481 |
| VASP | r2scan+rvv10 | 600 | Sr12As4N4 | 26.043 | 5 | −350.45092 | −0.015 | 0.0013 |
| VASP | r2scan+rvv10 | 600 | Sr12As4N4 | 26.043 | 12 | −350.49207 | 0.016 | 0.0058 |
| VASP | r2scan+rvv10 (spin) | 500 | As4Rb4Sr4 | 35.744 | 6 | −210.81154 |  | 0.0309 |
| VASP | r2scan+rvv10 | 600 | As4Rb4Sr4 | 35.144 | 6 | −210.82237 | 0.008 | 0.0054 |
| VASP | r2scan+rvv10 | 600 | As4Rb4Sr4 | 35.144 | 16 | −210.83335 | 0.023 | 0.0097 |
| VASP | r2scan+rvv10 (spin) | 500 | Sr2N4 | 15.382 | 20 | −79.20417 |  | 0.1830 |
| VASP | r2scan+rvv10 | 600 | Sr2N4 | 15.012 | 30 | −79.19441 | −0.028 | 0.0132 |
| VASP | r2scan+rvv10 | 600 | Sr2N4 | 15.012 | 141 | −79.20358 | −0.113 | 0.0501 |
| VASP | r2scan+rvv10 (spin) | 500 | Sr1O1 | 17.213 | 10 | −31.40362 |  | 0.0000 |
| VASP | r2scan+rvv10 | 600 | Sr1O1 | 16.991 | 10 | −31.40399 | 0.029 | 0.0000 |
| VASP | r2scan+rvv10 | 600 | Sr1O1 | 16.991 | 29 | −31.40436 | 0.030 | 0.0000 |
| VASP | r2scan+rvv10 (spin) | 500 | Sr4As2O1 | 27.384 | 8 | −125.72277 |  | 0.0246 |
| VASP | r2scan+rvv10 | 600 | Sr4As2O1 | 27.125 | 6 | −125.72799 | 0.005 | 0.0038 |
| VASP | r2scan+rvv10 | 600 | Sr4As2O1 | 27.125 | 18 | −125.74512 | −0.016 | 0.0039 |
